# A set of vacancies for CoRe3: CoRe6Au

Its self-consistent runs, the preliminary ones and those for corrections included. Energies and band edges depend on the cutoff and k-points, and different programs and functionals share no zero
| Program | Functional | Cutoff (eV) | Cell | Å³/atom | k-points | Energy (eV) | Pressure (GPa) | Largest force (eV/Å) |
| --- | --- | --- | --- | --- | --- | --- | --- | --- |
| Our DFT code | r2scan+rvv10 | 500 | Re6Co2 | 13.419 | 20 | −75529.44877 | −0.245 | 0.0110 |
| Our DFT code | r2scan+rvv10 | 500 | Re6Co2 | 13.405 | 40 | −75529.48512 | 0.011 | 0.0015 |
| Our DFT code | r2scan+rvv10 | 500 | Re6Co2 | 13.405 | 84 | −75529.48376 | 0.049 | 0.0011 |
| Our DFT code | r2scan+rvv10 | 500 | Re35Co12 | 13.691 | 10 | −442295.19769 | −3.093 | 0.0066 |
| Our DFT code | r2scan+rvv10 (spin) | 500 | Re35Co12 | 13.691 | 10 | −442295.49396 | −1.863 | 0.3338 |
| Our DFT code | r2scan+rvv10 (spin) | 500 | Re35Co12 | 13.691 | 10 | −442295.53321 | −1.774 | 0.0091 |
| Our DFT code | r2scan+rvv10 | 500 | Re6Co2 | 13.405 | 32 | −75529.47971 | 0.008 | 0.0097 |
| Our DFT code | r2scan+rvv10 | 500 | Re6Co2 | 13.405 | 50 | −75529.48272 |  |  |
| Our DFT code | r2scan+rvv10 | 500 | Re6Co2 | 13.405 | 736 | −75529.48671 | 0.079 | 0.0121 |
| Our DFT code | r2scan+rvv10 (spin) | 500 | Re35Co12 | 13.691 | 72 | −442295.60661 | −1.703 | 0.0365 |
| Our DFT code | r2scan+rvv10 | 500 | Re36Co12 | 13.405 | 10 | −453176.87812 | 0.021 | 0.0153 |
| Our DFT code | r2scan+rvv10 | 500 | Re36Co11 | 13.691 | 6 | −448043.55797 | −1.150 | 0.0072 |
| Our DFT code | r2scan+rvv10 (spin) | 500 | Re36Co11 | 13.691 | 6 | −448043.55797 | −1.150 | 0.0072 |
| Our DFT code | r2scan+rvv10 | 500 | Re36Co11 | 13.691 | 32 | −448043.57188 | −1.068 | 0.0391 |
| Our DFT code | r2scan+rvv10 | 500 | Re36Co12 | 13.405 | 6 | −453176.87823 | 0.018 | 0.0030 |
